# A pull to the peak of the stress for S2: LuTa3SeBr22

Its self-consistent runs, the preliminary ones and those for corrections included. Energies and band edges depend on the cutoff and k-points, and different programs and functionals share no zero. A gap that is reported also takes in k-points off these meshes
| Program | Functional | Cutoff (eV) | Cell | Å³/atom | k-points | Energy (eV) | Band edges on its mesh (eV) | Pressure (GPa) | Largest force (eV/Å) |
| --- | --- | --- | --- | --- | --- | --- | --- | --- | --- |
| Our DFT code | r2scan+rvv10 | 500 | Lu1Ta3Se1Br22 | 30.988 | 10 | −111482.68194 | 2.7395 4.7813 | −0.000 | 0.0013 |
| Our DFT code | r2scan+rvv10 | 500 | Lu1Ta3Se1Br22 | 30.988 | 26 | −111482.68222 | 2.7408 4.7813 | −0.001 | 0.0015 |
| Our DFT code | r2scan+rvv10 | 500 | Lu1Ta3Se1Br22 | 31.122 | 13 | −111482.67663 | 2.7038 4.7042 | −0.052 | 0.0022 |
| Our DFT code | r2scan+rvv10 | 500 | Lu1Ta3Se1Br22 | 31.435 | 13 | −111482.67198 | 2.5892 4.6029 | −0.161 | 0.0013 |
| Our DFT code | r2scan+rvv10 | 500 | Lu1Ta3Se1Br22 | 31.435 | 13 | −111482.66985 | 2.5952 4.6075 | −0.184 | 0.0011 |
| Our DFT code | r2scan+rvv10 | 500 | Lu1Ta3Se1Br22 | 31.121 | 13 | −111482.67310 | 2.7014 4.7074 | −0.042 | 0.0016 |
| Our DFT code | r2scan+rvv10 | 500 | Lu1Ta3Se1Br22 | 31.121 | 13 | −111482.67258 | 2.7110 4.7053 | −0.045 | 0.0006 |
| Our DFT code | r2scan+rvv10 | 500 | Lu1Ta3Se1Br22 | 31.121 | 13 | −111482.67406 | 2.6985 4.7098 | −0.045 | 0.0016 |
| Our DFT code | r2scan+rvv10 | 500 | Lu1Ta3Se1Br22 | 31.168 | 13 | −111482.67677 | 2.6863 4.6895 | −0.069 | 0.0014 |
| Our DFT code | r2scan+rvv10 | 500 | Lu1Ta3Se1Br22 | 31.695 | 13 | −111482.60589 | 2.5058 4.4314 | −0.215 | 0.0007 |
| Our DFT code | r2scan+rvv10 | 500 | Lu1Ta3Se1Br22 | 31.721 | 13 | −111482.60598 | 2.4980 4.4236 | −0.228 | 0.0022 |
| Our DFT code | r2scan+rvv10 | 500 | Lu1Ta3Se1Br22 | 32.427 | 13 | −111482.42246 | 2.2714 4.1049 | −0.346 | 0.0020 |
| Our DFT code | r2scan+rvv10 | 500 | Lu1Ta3Se1Br22 | 32.461 | 13 | −111482.42267 | 2.2613 4.0939 | −0.361 | 0.0021 |
| Our DFT code | r2scan+rvv10 | 500 | Lu1Ta3Se1Br22 | 33.170 | 13 | −111482.17728 | 2.0564 3.7998 | −0.433 | 0.0024 |
| Our DFT code | r2scan+rvv10 | 500 | Lu1Ta3Se1Br22 | 33.201 | 13 | −111482.17755 | 2.0483 3.7897 | −0.446 | 0.0009 |
| Our DFT code | r2scan+rvv10 | 500 | Lu1Ta3Se1Br22 | 33.911 | 13 | −111481.89546 | 1.8777 3.5077 | −0.508 | 0.0005 |
| Our DFT code | r2scan+rvv10 | 500 | Lu1Ta3Se1Br22 | 33.887 | 13 | −111481.89578 | 1.8838 3.5126 | −0.504 | 0.0010 |
| Our DFT code | r2scan+rvv10 | 500 | Lu1Ta3Se1Br22 | 34.541 | 13 | −111481.59214 | 1.7586 3.2464 | −0.565 | 0.0007 |
| Our DFT code | r2scan+rvv10 | 500 | Lu1Ta3Se1Br22 | 34.422 | 13 | −111481.59348 | 1.7919 3.2713 | −0.548 | 0.0012 |
| Our DFT code | r2scan+rvv10 | 500 | Lu1Ta3Se1Br22 | 34.314 | 13 | −111481.59388 | 1.8233 3.2948 | −0.532 | 0.0009 |
| Our DFT code | r2scan+rvv10 | 500 | Lu1Ta3Se1Br22 | 34.695 | 13 | −111481.29599 | 1.7884 3.0617 | −0.638 | 0.0003 |
| Our DFT code | r2scan+rvv10 | 500 | Lu1Ta3Se1Br22 | 33.702 | 13 | −111481.32946 | 2.0544 3.3224 | −0.496 | 0.0013 |
| Our DFT code | r2scan+rvv10 | 500 | Lu1Ta3Se1Br22 | 33.906 | 13 | −111481.33422 | 1.9992 3.2763 | −0.514 | 0.0015 |
| Our DFT code | r2scan+rvv10 | 500 | Lu1Ta3Se1Br22 | 34.113 | 13 | −111481.33811 | 1.9519 3.2313 | −0.535 | 0.0005 |
| Our DFT code | r2scan+rvv10 | 500 | Lu1Ta3Se1Br22 | 34.139 | 13 | −111481.33973 | 1.9511 3.2299 | −0.539 | 0.0008 |
| Our DFT code | r2scan+rvv10 | 500 | Lu1Ta3Se1Br22 | 34.082 | 13 | −111481.34035 | 1.9684 3.2462 | −0.535 | 0.0011 |
| Our DFT code | r2scan+rvv10 | 500 | Lu1Ta3Se1Br22 | 33.665 | 13 | −111481.54689 | 2.0339 4.0427 | −0.223 | 0.0010 |
| Our DFT code | r2scan+rvv10 | 500 | Lu1Ta3Se1Br22 | 32.627 | 13 | −111481.58194 | 2.3382 4.2962 | 0.037 | 0.0011 |
| Our DFT code | r2scan+rvv10 | 500 | Lu1Ta3Se1Br22 | 32.772 | 13 | −111481.60070 | 2.2716 4.2183 | −0.065 | 0.0017 |
| Our DFT code | r2scan+rvv10 | 500 | Lu1Ta3Se1Br22 | 32.661 | 13 | −111481.60393 | 2.2945 4.2425 | −0.041 | 0.0010 |
| Our DFT code | r2scan+rvv10 | 500 | Lu1Ta3Se1Br22 | 32.358 | 13 | −111481.62235 | 2.4012 4.2957 | 0.012 | 0.0017 |
| Our DFT code | r2scan+rvv10 | 500 | Lu1Ta3Se1Br22 | 32.019 | 13 | −111481.64055 | 2.5007 4.3622 | 0.050 | 0.0011 |
| Our DFT code | r2scan+rvv10 | 500 | Lu1Ta3Se1Br22 | 32.126 | 13 | −111481.65042 | 2.4565 4.3499 | 0.026 | 0.0009 |
| Our DFT code | r2scan+rvv10 | 500 | Lu1Ta3Se1Br22 | 32.258 | 13 | −111481.65729 | 2.4242 4.3139 | −0.014 | 0.0012 |
| Our DFT code | r2scan+rvv10 | 500 | Lu1Ta3Se1Br22 | 32.203 | 13 | −111481.66130 | 2.4648 4.3142 | −0.017 | 0.0013 |
| Our DFT code | r2scan+rvv10 | 500 | Lu1Ta3Se1Br22 | 32.220 | 13 | −111481.66306 | 2.4612 4.3077 | −0.021 | 0.0015 |
| Our DFT code | r2scan+rvv10 | 500 | Lu1Ta3Se1Br22 | 32.175 | 13 | −111481.66351 | 2.4785 4.3173 | −0.014 | 0.0007 |
| Our DFT code | r2scan+rvv10 | 500 | Lu1Ta3Se1Br22 | 32.165 | 13 | −111481.66352 | 2.4818 4.3203 | −0.012 | 0.0006 |
| Our DFT code | r2scan+rvv10 | 500 | Lu1Ta3Se1Br22 | 33.897 | 13 | −111481.53895 | 1.9570 3.9384 | −0.301 | 0.0005 |
| Our DFT code | r2scan+rvv10 | 500 | Lu1Ta3Se1Br22 | 32.559 | 13 | −111481.59110 | 2.3542 4.3393 | 0.033 | 0.0011 |
| Our DFT code | r2scan+rvv10 | 500 | Lu1Ta3Se1Br22 | 32.807 | 13 | −111481.60553 | 2.2699 4.2484 | −0.086 | 0.0011 |
| Our DFT code | r2scan+rvv10 | 500 | Lu1Ta3Se1Br22 | 32.634 | 13 | −111481.60718 | 2.3195 4.2940 | −0.038 | 0.0012 |
| Our DFT code | r2scan+rvv10 | 500 | Lu1Ta3Se1Br22 | 32.570 | 13 | −111481.60753 | 2.3356 4.3116 | −0.018 | 0.0018 |
| Our DFT code | r2scan+rvv10 | 500 | Lu1Ta3Se1Br22 | 32.561 | 13 | −111481.60764 | 2.3352 4.3117 | −0.015 | 0.0011 |
| Our DFT code | r2scan+rvv10 | 500 | Lu1Ta3Se1Br22 | 32.564 | 13 | −111481.60767 | 2.3304 4.3068 | −0.016 | 0.0007 |
| Our DFT code | r2scan+rvv10 | 500 | Lu1Ta3Se1Br22 | 34.221 | 13 | −111481.47559 | 1.8949 3.2463 | −0.555 | 0.0017 |
| Our DFT code | r2scan+rvv10 | 500 | Lu1Ta3Se1Br22 | 33.727 | 13 | −111481.48266 | 2.0316 3.3786 | −0.461 | 0.0010 |
| Our DFT code | r2scan+rvv10 | 500 | Lu1Ta3Se1Br22 | 33.940 | 13 | −111481.48557 | 1.9725 3.3248 | −0.500 | 0.0008 |
| Our DFT code | r2scan+rvv10 | 500 | Lu1Ta3Se1Br22 | 34.025 | 13 | −111481.48660 | 1.9495 3.3048 | −0.515 | 0.0010 |
| Our DFT code | r2scan+rvv10 | 500 | Lu1Ta3Se1Br22 | 34.032 | 13 | −111481.48690 | 1.9487 3.3047 | −0.516 | 0.0022 |
| Our DFT code | r2scan+rvv10 | 500 | Lu1Ta3Se1Br22 | 33.995 | 13 | −111481.28304 | 2.0156 3.2948 | −0.596 | 0.0010 |
| Our DFT code | r2scan+rvv10 | 500 | Lu1Ta3Se1Br22 | 33.465 | 13 | −111481.57451 | 2.0715 4.0216 | −0.247 | 0.0013 |
| Our DFT code | r2scan+rvv10 | 500 | Lu1Ta3Se1Br22 | 32.291 | 13 | −111481.54311 | 2.4436 4.4067 | 0.140 | 0.0017 |
| Our DFT code | r2scan+rvv10 | 500 | Lu1Ta3Se1Br22 | 33.010 | 13 | −111481.59699 | 2.2112 4.1692 | −0.154 | 0.0013 |
| Our DFT code | r2scan+rvv10 | 500 | Lu1Ta3Se1Br22 | 32.882 | 13 | −111481.60353 | 2.2522 4.2159 | −0.126 | 0.0021 |
| Our DFT code | r2scan+rvv10 | 500 | Lu1Ta3Se1Br22 | 32.492 | 13 | −111481.60995 | 2.3744 4.3427 | −0.019 | 0.0010 |
| Our DFT code | r2scan+rvv10 | 500 | Lu1Ta3Se1Br22 | 32.543 | 13 | −111481.61020 | 2.3564 4.3267 | −0.031 | 0.0013 |
| Our DFT code | r2scan+rvv10 | 500 | Lu1Ta3Se1Br22 | 32.549 | 13 | −111481.61030 | 2.3514 4.3233 | −0.032 | 0.0011 |
| Our DFT code | r2scan+rvv10 | 500 | Lu1Ta3Se1Br22 | 32.544 | 13 | −111481.61042 | 2.3445 4.3176 | −0.028 | 0.0008 |
| Our DFT code | r2scan+rvv10 | 500 | Lu1Ta3Se1Br22 | 32.536 | 13 | −111481.61044 | 2.3494 4.3221 | −0.026 | 0.0007 |
